# The linear electro-optic effect: Sc3Si2As3F32, polymorph S1

The nominal charges in Sc3Si2As3F32 are Sc +3, Si +4, As +5 and F -1.

The modes are from r²SCAN+rVV10, and the response to a field from r²SCAN, in our DFT code.

A field changes the inverse of ε∞ by r times the field, which is the linear electro-optic effect. In a field too fast for the crystal to change its shape, r has two parts. The electrons' is −4d/n⁴ along a principal axis, from the second-harmonic tensor d that was calculated with the piezoelectricity. In pm/V, with the light's pairs xx, yy, zz, yz, xz and xy as rows and the field along x, y and z as columns, it is:

```
-0.012  -0.044  -0.048
-0.010   0.015   0.066
 0.153   0.023   0.083
 0.019   0.068   0.023
-0.050   0.019   0.147
-0.044  -0.010   0.018
```

The ions' part comes from modes that both carry a dipole p and have a Raman tensor R. A field E moves the mode by p·E/ω², which changes ε∞ by 4πR/V times that. The dipoles and tensors are those calculated for the infrared and Raman spectra. Each mode gives the following to r₅₁, the largest entry of the whole, and to its own largest entry, in pm/V:

| cm⁻¹ | Symmetry | Size of p (e/√amu) | Size of R (Å²/√amu) | To r₅₁ | Its largest |
| --- | --- | --- | --- | --- | --- |
| 31.4 | A | 0.0165 | 0.051 | -0.0012 | 0.0690 |
| 37.2 | A | 0.0323 | 0.033 | -0.0093 | 0.0427 |
| 42.0 | A | 0.0539 | 0.048 | 0.0268 | 0.0943 |
| 44.5 | A | 0.0146 | 0.082 | -0.0563 | 0.0563 |
| 50.2 | A | 0.0403 | 0.057 | 0.0064 | 0.0487 |
| 53.4 | A | 0.0305 | 0.097 | -0.0073 | 0.0977 |
| 57.8 | A | 0.0220 | 0.090 | -0.0100 | 0.0339 |
| 59.8 | A | 0.0369 | 0.074 | 0.0006 | 0.0881 |
| 62.1 | A | 0.0308 | 0.091 | -0.0094 | 0.0621 |
| 62.4 | A | 0.0667 | 0.093 | -0.0204 | 0.0775 |
| 66.8 | A | 0.0722 | 0.084 | -0.0330 | 0.0915 |
| 71.0 | A | 0.0321 | 0.092 | -0.0162 | 0.0314 |
| 77.8 | A | 0.0162 | 0.059 | 0.0025 | 0.0114 |
| 78.9 | A | 0.1433 | 0.137 | -0.0898 | 0.2055 |
| 83.1 | A | 0.0262 | 0.050 | 0.0150 | 0.0150 |
| 88.1 | A | 0.0384 | 0.031 | -0.0011 | 0.0130 |
| 89.3 | A | 0.0397 | 0.114 | -0.0090 | 0.0368 |
| 95.4 | A | 0.0733 | 0.107 | 0.0306 | 0.0688 |
| 97.9 | A | 0.1610 | 0.075 | -0.0469 | 0.0777 |
| 100.0 | A | 0.0614 | 0.048 | 0.0047 | 0.0190 |
| 105.1 | A | 0.1030 | 0.140 | 0.0233 | 0.0870 |
| 106.5 | A | 0.0653 | 0.149 | 0.0021 | 0.0850 |
| 113.4 | A | 0.0867 | 0.083 | -0.0245 | 0.0265 |
| 114.1 | A | 0.0708 | 0.128 | 0.0147 | 0.0681 |
| 120.0 | A | 0.0634 | 0.114 | 0.0106 | 0.0318 |
| 123.2 | A | 0.2146 | 0.166 | -0.1065 | 0.1614 |
| 131.0 | A | 0.2459 | 0.088 | -0.0220 | 0.1234 |
| 137.4 | A | 0.0439 | 0.249 | 0.0023 | 0.0695 |
| 148.1 | A | 0.2218 | 0.123 | -0.0003 | 0.0818 |
| 152.9 | A | 0.2944 | 0.145 | -0.0188 | 0.1964 |
| 153.8 | A | 0.1933 | 0.256 | -0.0232 | 0.2016 |
| 158.9 | A | 0.1284 | 0.181 | 0.0162 | 0.0923 |
| 165.7 | A | 0.0545 | 0.107 | -0.0043 | 0.0149 |
| 187.3 | A | 0.2074 | 0.161 | 0.0419 | 0.1179 |
| 190.4 | A | 0.2350 | 0.098 | -0.0325 | 0.0543 |
| 195.9 | A | 0.3748 | 0.143 | -0.0555 | 0.1083 |
| 202.8 | A | 0.1207 | 0.169 | -0.0082 | 0.0291 |
| 211.3 | A | 0.1169 | 0.108 | -0.0006 | 0.0247 |
| 223.2 | A | 0.3079 | 0.116 | -0.0309 | 0.0496 |
| 232.0 | A | 0.2165 | 0.084 | 0.0122 | 0.0266 |
| 238.5 | A | 0.1686 | 0.209 | -0.0035 | 0.0509 |
| 238.9 | A | 0.1682 | 0.155 | 0.0054 | 0.0265 |
| 242.7 | A | 0.1617 | 0.166 | -0.0034 | 0.0289 |
| 246.1 | A | 0.1495 | 0.195 | -0.0007 | 0.0654 |
| 247.0 | A | 0.2021 | 0.183 | -0.0020 | 0.0618 |
| 248.1 | A | 0.2325 | 0.304 | -0.0026 | 0.1446 |
| 253.0 | A | 0.1293 | 0.245 | -0.0050 | 0.0516 |
| 254.1 | A | 0.2422 | 0.217 | -0.0346 | 0.0642 |
| 260.9 | A | 0.2765 | 0.199 | 0.0003 | 0.0740 |
| 266.3 | A | 0.0612 | 0.199 | -0.0039 | 0.0101 |
| 272.2 | A | 0.0743 | 0.209 | 0.0028 | 0.0168 |
| 273.7 | A | 0.2181 | 0.305 | -0.0183 | 0.0671 |
| 274.8 | A | 0.4641 | 0.130 | 0.0054 | 0.0504 |
| 282.9 | A | 0.3544 | 0.200 | -0.0004 | 0.0705 |
| 285.7 | A | 0.2691 | 0.372 | 0.0086 | 0.1008 |
| 286.6 | A | 0.3939 | 0.331 | -0.0387 | 0.1154 |
| 319.6 | A | 0.4037 | 0.308 | 0.0025 | 0.1051 |
| 329.9 | A | 0.5015 | 0.120 | -0.0116 | 0.0536 |
| 334.8 | A | 0.5564 | 0.359 | -0.0422 | 0.1289 |
| 336.5 | A | 0.2082 | 0.547 | -0.0357 | 0.0711 |
| 339.1 | A | 0.4644 | 0.328 | -0.0144 | 0.0979 |
| 342.9 | A | 0.6825 | 0.346 | -0.0404 | 0.0805 |
| 347.1 | A | 0.3867 | 0.341 | -0.0328 | 0.0640 |
| 349.3 | A | 0.6047 | 0.473 | -0.0866 | 0.1754 |
| 350.6 | A | 0.3913 | 0.224 | -0.0378 | 0.0378 |
| 353.9 | A | 0.3337 | 0.334 | 0.0032 | 0.0822 |
| 357.8 | A | 0.1548 | 0.596 | 0.0116 | 0.0529 |
| 359.9 | A | 0.2397 | 0.338 | -0.0009 | 0.0492 |
| 361.7 | A | 0.3182 | 0.367 | 0.0000 | 0.0656 |
| 364.7 | A | 0.2505 | 0.329 | 0.0372 | 0.0424 |
| 366.9 | A | 0.1369 | 0.451 | -0.0125 | 0.0283 |
| 369.6 | A | 0.2503 | 0.223 | 0.0222 | 0.0293 |
| 374.1 | A | 0.0801 | 0.308 | 0.0017 | 0.0136 |
| 374.9 | A | 0.2094 | 0.239 | -0.0001 | 0.0420 |
| 377.5 | A | 0.3534 | 0.305 | -0.0184 | 0.0682 |
| 378.3 | A | 0.0161 | 0.417 | -0.0007 | 0.0032 |
| 381.8 | A | 0.0933 | 0.386 | -0.0001 | 0.0183 |
| 383.9 | A | 0.1412 | 0.309 | 0.0016 | 0.0183 |
| 388.4 | A | 0.2205 | 0.373 | -0.0242 | 0.0452 |
| 393.4 | A | 0.1488 | 0.232 | -0.0023 | 0.0230 |
| 396.0 | A | 0.2452 | 0.326 | 0.0001 | 0.0600 |
| 406.1 | A | 0.2702 | 0.296 | -0.0308 | 0.0450 |
| 413.5 | A | 0.1137 | 0.370 | 0.0160 | 0.0160 |
| 432.0 | A | 0.3775 | 0.195 | 0.0198 | 0.0327 |
| 441.9 | A | 0.3524 | 0.378 | -0.0169 | 0.0826 |
| 454.8 | A | 0.8739 | 0.318 | -0.0008 | 0.1348 |
| 462.1 | A | 0.7825 | 0.394 | 0.1040 | 0.1040 |
| 468.4 | A | 0.4650 | 0.435 | -0.0256 | 0.0637 |
| 480.6 | A | 0.3406 | 0.379 | -0.0588 | 0.0588 |
| 481.3 | A | 0.6029 | 0.558 | -0.0200 | 0.1328 |
| 510.1 | A | 0.3936 | 0.664 | 0.0034 | 0.1110 |
| 518.5 | A | 0.4783 | 0.557 | -0.0087 | 0.0993 |
| 533.9 | A | 0.4043 | 0.773 | 0.0030 | 0.1080 |
| 544.2 | A | 0.6408 | 0.344 | 0.0003 | 0.1021 |
| 556.2 | A | 0.1448 | 0.720 | -0.0006 | 0.0366 |
| 597.1 | A | 0.0981 | 0.401 | -0.0004 | 0.0100 |
| 600.0 | A | 0.2032 | 0.449 | -0.0020 | 0.0236 |
| 648.7 | A | 0.3570 | 1.394 | -0.0034 | 0.1099 |
| 663.4 | A | 0.5868 | 0.849 | -0.0052 | 0.1288 |
| 677.1 | A | 0.4378 | 1.304 | 0.0037 | 0.1388 |
| 685.9 | A | 0.3035 | 1.707 | 0.0001 | 0.1123 |
| 714.7 | A | 0.5696 | 0.778 | -0.0230 | 0.0757 |
| 721.5 | A | 0.2699 | 1.497 | 0.0196 | 0.0739 |
| 743.9 | A | 0.4414 | 0.561 | 0.0068 | 0.0325 |
| 748.0 | A | 0.2931 | 1.325 | -0.0024 | 0.0701 |
| 759.4 | A | 0.4443 | 1.180 | -0.0050 | 0.0902 |
| 762.3 | A | 0.4907 | 0.210 | 0.0014 | 0.0162 |
| 767.1 | A | 0.2475 | 1.093 | 0.0000 | 0.0506 |
| 771.6 | A | 0.3028 | 0.646 | 0.0076 | 0.0290 |
| 784.1 | A | 0.3311 | 0.182 | 0.0003 | 0.0108 |
| 785.4 | A | 0.0804 | 1.274 | 0.0000 | 0.0181 |
| 924.3 | A | 0.5783 | 0.453 | 0.0001 | 0.0301 |
| 997.0 | A | 0.6650 | 0.349 | 0.0010 | 0.0173 |
| 1012.1 | A | 0.5562 | 0.302 | -0.0075 | 0.0133 |
| 1021.8 | A | 0.5229 | 0.332 | -0.0004 | 0.0210 |
| 1032.6 | A | 0.5034 | 0.297 | -0.0018 | 0.0094 |
| 1043.3 | A | 0.5012 | 0.381 | -0.0002 | 0.0093 |

Together with the electrons' part, the tensor at zero strain is:

```
 0.790   0.327  -0.272
 0.068  -0.303   0.347
 0.339   0.319   0.071
 0.134   0.470   0.027
-0.875   0.503   0.310
 0.309   0.773   0.131
```

So r₅₁ is -0.050 from the electrons plus -0.825 from the ions, or -0.875 pm/V. The estimate for d gives an error under 0.001, an error of 0.0581 Å² in each atom's Raman slopes 0.071, the tests of the frequencies 0.001 and the error of ε∞ 0.005, which is 0.071 in quadrature. A slow field also strains the crystal, which adds a part that isn't included. The light's frequency is taken as zero.

The error bars are numerical, and rounded up. They leave out the functional's own error, which is usually the larger, and all effects of temperature.
